# A pull to the peak of the stress for S10: Mg3Ga2B4O12

Its self-consistent runs, the preliminary ones and those for corrections included. Energies and band edges depend on the cutoff and k-points, and different programs and functionals share no zero. A gap that is reported also takes in k-points off these meshes
| Program | Functional | Cutoff (eV) | Cell | Å³/atom | k-points | Energy (eV) | Band edges on its mesh (eV) | Pressure (GPa) | Largest force (eV/Å) |
| --- | --- | --- | --- | --- | --- | --- | --- | --- | --- |
| Our DFT code | r2scan+rvv10 | 500 | Mg3Ga2B4O12 | 8.838 | 14 | −20825.26440 | 6.7396 11.8453 | −0.000 | 0.0082 |
| Our DFT code | r2scan+rvv10 | 500 | Mg3Ga2B4O12 | 8.838 | 44 | −20825.26448 | 6.7767 11.8453 | −0.000 | 0.0082 |
| Our DFT code | r2scan+rvv10 | 500 | Mg3Ga2B4O12 | 8.876 | 20 | −20825.25101 | 6.7464 11.7420 | −0.132 | 0.0011 |
| Our DFT code | r2scan+rvv10 | 500 | Mg3Ga2B4O12 | 9.003 | 20 | −20825.23380 | 6.5422 11.4719 | −2.790 | 0.0017 |
| Our DFT code | r2scan+rvv10 | 500 | Mg3Ga2B4O12 | 8.903 | 20 | −20825.25233 | 6.7026 11.6852 | −0.715 | 0.0004 |
| Our DFT code | r2scan+rvv10 | 500 | Mg3Ga2B4O12 | 8.903 | 20 | −20825.25233 | 6.7036 11.6866 | −0.696 | 0.0016 |
| Our DFT code | r2scan+rvv10 | 500 | Mg3Ga2B4O12 | 9.094 | 20 | −20825.07642 | 6.4920 11.2057 | −2.516 | 0.0002 |
| Our DFT code | r2scan+rvv10 | 500 | Mg3Ga2B4O12 | 9.099 | 20 | −20825.07651 | 6.4843 11.1960 | −2.616 | 0.0015 |
| Our DFT code | r2scan+rvv10 | 500 | Mg3Ga2B4O12 | 9.101 | 20 | −20825.07652 | 6.4802 11.1913 | −2.664 | 0.0018 |
| Our DFT code | r2scan+rvv10 | 500 | Mg3Ga2B4O12 | 9.360 | 20 | −20824.55274 | 6.2078 10.5277 | −4.616 | 0.0032 |
| Our DFT code | r2scan+rvv10 | 500 | Mg3Ga2B4O12 | 9.374 | 20 | −20824.55319 | 6.1852 10.5038 | −4.859 | 0.0044 |
| Our DFT code | r2scan+rvv10 | 500 | Mg3Ga2B4O12 | 9.642 | 20 | −20823.75105 | 5.9146 9.8258 | −6.384 | 0.0035 |
| Our DFT code | r2scan+rvv10 | 500 | Mg3Ga2B4O12 | 9.666 | 20 | −20823.75208 | 5.8754 9.7862 | −6.759 | 0.0054 |
| Our DFT code | r2scan+rvv10 | 500 | Mg3Ga2B4O12 | 9.955 | 20 | −20822.72451 | 5.5873 9.0924 | −8.009 | 0.0046 |
| Our DFT code | r2scan+rvv10 | 500 | Mg3Ga2B4O12 | 9.975 | 20 | −20822.72516 | 5.5564 9.0605 | −8.295 | 0.0042 |
| Our DFT code | r2scan+rvv10 | 500 | Mg3Ga2B4O12 | 10.282 | 20 | −20821.51965 | 5.2556 8.3651 | −9.220 | 0.0054 |
| Our DFT code | r2scan+rvv10 | 500 | Mg3Ga2B4O12 | 10.302 | 20 | −20821.52018 | 5.2276 8.3373 | −9.458 | 0.0049 |
| Our DFT code | r2scan+rvv10 | 500 | Mg3Ga2B4O12 | 10.628 | 20 | −20820.17988 | 4.9198 7.6289 | −10.089 | 0.0039 |
| Our DFT code | r2scan+rvv10 | 500 | Mg3Ga2B4O12 | 10.649 | 20 | −20820.18050 | 4.8970 7.6056 | −10.286 | 0.0072 |
| Our DFT code | r2scan+rvv10 | 500 | Mg3Ga2B4O12 | 10.995 | 20 | −20818.74497 | 4.5922 6.8507 | −10.646 | 0.0043 |
| Our DFT code | r2scan+rvv10 | 500 | Mg3Ga2B4O12 | 11.018 | 20 | −20818.74562 | 4.5709 6.8287 | −10.844 | 0.0095 |
| Our DFT code | r2scan+rvv10 | 500 | Mg3Ga2B4O12 | 11.390 | 20 | −20817.25238 | 4.3847 5.9549 | −10.945 | 0.0075 |
| Our DFT code | r2scan+rvv10 | 500 | Mg3Ga2B4O12 | 11.410 | 20 | −20817.25286 | 4.3630 5.9332 | −11.092 | 0.0056 |
| Our DFT code | r2scan+rvv10 | 500 | Mg3Ga2B4O12 | 11.805 | 20 | −20815.74149 | 4.1681 4.8216 | −10.811 | 0.0017 |
| Our DFT code | r2scan+rvv10 | 500 | Mg3Ga2B4O12 | 11.805 | 44 | −20815.74151 | 4.1681 4.8216 | −10.810 | 0.0017 |
| Our DFT code | r2scan+rvv10 | 500 | Mg3Ga2B4O12 | 11.830 | 44 | −20815.74210 | 4.1457 4.7947 | −10.960 | 0.0016 |
| Our DFT code | r2scan+rvv10 | 500 | Mg3Ga2B4O12 | 12.254 | 44 | −20814.82622 |  | −3.460 | 0.0010 |
| Our DFT code | r2scan+rvv10 | 500 | Mg3Ga2B4O12 | 12.254 | 78 | −20814.81651 |  | −3.506 | 0.0050 |
| Our DFT code | r2scan+rvv10 | 500 | Mg3Ga2B4O12 | 12.332 | 78 | −20814.82087 |  | −4.054 | 0.0073 |
